# Thermoelectric transport: Ge2Bi3Sb3F32, polymorph S6

The nominal charges in Ge2Bi3Sb3F32 are Ge +4, Bi +3, Sb +5 and F -1.

Seebeck coefficient from the bands alone at 300 K, by net doping, for S6 with a gap of 9.03 eV, in μV/K (VASP, r²SCAN without spin–orbit coupling; BoltzTraP2; ± is the largest change with a tenth of the k-points left out)
| State | Carriers | 10¹⁸ per cm³ | 10¹⁹ | 10²⁰ | 10¹⁹, with the rate following the density of states |
| --- | --- | --- | --- | --- | --- |
| S6 | holes (too heavy for band transport) | +721 | +522 ± 2 | +323 | +523 |
| S6 | electrons | −653 | −455 ± 2 | −259 | −413 |

No power factor or zT
Neither is given for holes and electrons, since their scattering wasn't calculated.
